# Local structure and the atoms' vibrations: SrMnAg2I8, polymorph S15

The nominal charges in SrMnAg2I8 are Sr +2, Mn +4, Ag +1 and I -1.

Local structure and the atoms' vibrations of polymorph S15: near contacts, from the learned potential's harmonic phonons
| Pair | Contacts in the primitive cell | Mean length (Å) | Static variance (Å²) | Thermal σ² at 20 K (Å²) | At 300 K | Range of lengths (Å) | Range of σ² at 300 K |
| --- | --- | --- | --- | --- | --- | --- | --- |
| Mn–I | 24 | 2.923 | 0.0067 | 0.0039 | 0.0169 | 2.784 to 3.076 | 0.0081 to 0.0320 |
| Sr–I | 32 | 3.403 | 0.0211 | 0.0038 | 0.0215 | 3.242 to 3.697 | 0.0105 to 0.0569 |
| Ag–Ag | 1 | 3.356 | 0.0000 | 0.0157 | 0.1962 | 3.356 to 3.356 | 0.1962 to 0.1962 |
| Ag–I from 2.72 Å | 33 | 2.870 | 0.0110 | 0.0039 | 0.0277 | 2.718 to 3.115 | 0.0072 to 0.0972 |
| Ag–I from 3.34 Å | 1 | 3.341 | 0.0000 | 0.0077 | 0.0750 | 3.341 to 3.341 | 0.0750 to 0.0750 |
| I–I from 2.82 Å | 4 | 2.824 | 0.0000 | 0.0020 | 0.0085 | 2.822 to 2.828 | 0.0080 to 0.0093 |
| I–I from 3.03 Å | 4 | 3.058 | 0.0009 | 0.0035 | 0.0237 | 3.029 to 3.088 | 0.0200 to 0.0261 |

The atoms' vibrations in S15, where β is the reduced partition function ratio for a nominal isotope one unit heavier than the element's mean mass
| Element | Kinetic energy at 300 K (meV) | Mean force constant (N/m) | 1000 ln β per mass unit at 300 K | At 600 K |
| --- | --- | --- | --- | --- |
| Mn | 40.05 | 56 | 0.88 | 0.22 |
| Sr | 39.62 | 59 | 0.37 | 0.09 |
| Ag | 39.23 | 39 | 0.16 | 0.04 |
| I | 39.32 | 55 | 0.16 | 0.04 |

Limits and warnings
The motion is harmonic, so the peaks are symmetric. These values have no error bar of their own. In a shaken cell the potential's harmonic forces are 0.98 times r²SCAN+rVV10's (with 2 of the cell's spins up and 2 down, and U = 1.80 eV on Mn, from the calculation of U), and σ² goes as the inverse square root of that ratio when cold and as its inverse when hot.
For these phonons DFT's structure of S15 was relaxed afresh in the learned potential, which changed it by −1.6% in volume and up to 0.33 Å in an atom's place. The phonons are those of the result, which can differ from the search's structure too.
With the force constants interpolated between the supercell's own wave vectors, S15 has imaginary modes down to 0.32i THz, which are left out of any sum that meets them. At q = (−2/11, −1/11, 1/11) in the conventional cell's reciprocal axes, interpolation gives 0.32i THz, and a supercell that holds that wave vector gives 0.34 THz. So that mode is an artefact of the interpolation. False softness tends to overstate the atoms' thermal motion, and makes other values that hang on the lowest modes less sure.
The potential has no spins, so magnetic order, its heat capacity and its coupling to the lattice are left out.
In S15 52% of the rms force at 300 K isn't harmonic, so its values at that temperature and above are rough.
For Ag in S15 43% of the rms force isn't harmonic at 100 K, so that element's motion is rough from there.
No separate long-range electric term is added to the phonons, so the splitting of longitudinal from transverse optical modes is missing at Γ and rough near it.
The Ag–I shell has no clear end, as the next distance after 3.341 Å is 3.613 Å.

Wall time and hardware
The phonons, the pair distributions and the neutron spectra together, in the learned potential, for S15 (48 atoms in the cell): 22 s on one H100 and 20 CPU cores, both shared with up to five other calculations.
